# Searches of neighbouring compositions: VXe2Se3N

DFT here is VASP in r²SCAN+rVV10. “The potential” is a learned interatomic potential.

V5Se8, as DFT relaxed it:
P63/mmc; a 6.763, b 6.763, c 12.478, α 90.0, β 90.0, γ 120.0
V 6h 0.511 0.489 0.750
V 2b 0.000 0.000 0.750
V 2a 0.000 0.000 0.500
Se 12k 0.169 0.831 0.627
Se 4f 0.667 0.333 0.620
V has 6 Se at 2.44–2.53 Å.

The relaxation of V5Se8 on the coarser k-mesh, printed by the script:
step   energy/eV  volume/Å³  force/(eV/Å)  pressure/GPa  cycles
   1  -408.19344    479.888        0.2907         1.959      42
   2  -408.27495    489.547        0.3073         0.562      18
   3  -408.31439    494.028        0.0469         0.122      13
   4  -408.31549     494.26        0.0013         0.031      15

VASP's OSZICAR for V5Se8, on the final 6×6×3 k-mesh:
       N       E                     dE             d eps       ncg     rms          rms(c)
DAV:   1     0.468834070207E+04    0.46883E+04   -0.10293E+05  9320   0.191E+03
DAV:   2     0.569792641815E+03   -0.41185E+04   -0.39384E+04 14256   0.128E+03
DAV:   3    -0.361873278037E+03   -0.93167E+03   -0.87884E+03 15920   0.753E+02
DAV:   4    -0.508699905755E+03   -0.14683E+03   -0.13987E+03 15080   0.368E+02
DAV:   5    -0.529117726375E+03   -0.20418E+02   -0.19735E+02 15992   0.111E+02
DAV:   6    -0.532392748924E+03   -0.32750E+01   -0.31507E+01 15752   0.258E+01    0.522E+01
DAV:   7    -0.404774541110E+03    0.12762E+03   -0.15250E+02 14192   0.115E+02    0.224E+01
DAV:   8    -0.407308576470E+03   -0.25340E+01   -0.55956E+01 14984   0.522E+01    0.193E+01
DAV:   9    -0.407597081779E+03   -0.28851E+00   -0.91706E+00 14760   0.255E+01    0.161E+01
DAV:  10    -0.408620076490E+03   -0.10230E+01   -0.86875E+00 14800   0.315E+01    0.104E+01
DAV:  11    -0.408048121991E+03    0.57195E+00   -0.35348E+00 14912   0.174E+01    0.661E+00
DAV:  12    -0.408096894841E+03   -0.48773E-01   -0.34686E+00 14800   0.168E+01    0.454E+00
DAV:  13    -0.408034552372E+03    0.62342E-01   -0.99398E-01 14968   0.107E+01    0.176E+00
DAV:  14    -0.408080013840E+03   -0.45461E-01   -0.18706E-01 14848   0.249E+00    0.127E+00
DAV:  15    -0.408118489138E+03   -0.38475E-01   -0.10838E-01 14864   0.187E+00    0.118E+00
DAV:  16    -0.408123916768E+03   -0.54276E-02   -0.32801E-02 15032   0.953E-01    0.119E+00
DAV:  17    -0.408114799019E+03    0.91177E-02   -0.11938E-02 15072   0.612E-01    0.128E+00
DAV:  18    -0.408213315469E+03   -0.98516E-01   -0.45667E-01 14496   0.528E+00    0.108E+00
DAV:  19    -0.408220741430E+03   -0.74260E-02   -0.80528E-02 14144   0.187E+00    0.958E-01
DAV:  20    -0.408238777973E+03   -0.18037E-01   -0.54308E-02 15520   0.157E+00    0.124E+00
DAV:  21    -0.408237666301E+03    0.11117E-02   -0.31962E-02 14712   0.137E+00    0.134E+00
DAV:  22    -0.408259943011E+03   -0.22277E-01   -0.27556E-02 15064   0.105E+00    0.118E+00
DAV:  23    -0.408290212651E+03   -0.30270E-01   -0.50107E-02 14504   0.115E+00    0.115E+00
DAV:  24    -0.408300881942E+03   -0.10669E-01   -0.10931E-02 14312   0.862E-01    0.668E-01
DAV:  25    -0.408311709223E+03   -0.10827E-01   -0.16719E-02 14808   0.779E-01    0.728E-01
DAV:  26    -0.408322603218E+03   -0.10894E-01   -0.24282E-02 14056   0.753E-01    0.483E-01
DAV:  27    -0.408325353219E+03   -0.27500E-02   -0.51089E-03 14176   0.758E-01    0.165E-01
DAV:  28    -0.408327189727E+03   -0.18365E-02   -0.74570E-03 13544   0.371E-01    0.441E-02
DAV:  29    -0.408327398617E+03   -0.20889E-03   -0.13711E-03 13984   0.326E-01    0.539E-02
DAV:  30    -0.408327409853E+03   -0.11236E-04   -0.18964E-03 14032   0.174E-01    0.579E-02
DAV:  31    -0.408327537843E+03   -0.12799E-03   -0.33134E-04 12768   0.134E-01    0.674E-02
DAV:  32    -0.408327578579E+03   -0.40736E-04   -0.13822E-04  9960   0.940E-02    0.247E-02
DAV:  33    -0.408327589491E+03   -0.10912E-04   -0.42586E-05  8408   0.494E-02    0.231E-02
DAV:  34    -0.408327590443E+03   -0.95114E-06   -0.14900E-05  7088   0.457E-02
   1 F= -.40832759E+03 E0= -.40832096E+03  d E =-.132607E-01  mag=     6.0117

V7Se12, as DFT relaxed it:
P-1; a 6.884, b 7.060, c 9.260, α 112.1, β 99.6, γ 105.7
V 2i 0.301 0.991 0.302
V 1a 0.000 0.000 0.000
V 2i 0.683 0.528 0.691
V 1c 0.000 0.500 0.000
V 1g 0.000 0.500 0.500
Se 2i 0.926 0.825 0.189
Se 2i 0.704 0.175 0.486
Se 2i 0.395 0.164 0.127
Se 2i 0.388 0.671 0.139
Se 2i 0.281 0.330 0.523
Se 2i 0.071 0.676 0.810
V has 6 Se at 2.38–2.66 Å.

The relaxation of V7Se12 on the coarser k-mesh, printed by the script:
step   energy/eV  volume/Å³  force/(eV/Å)  pressure/GPa  cycles
   1  -297.50518    356.704        0.9253         5.166       5
   2  -297.72151    363.883        0.8555         3.726      14
   3  -298.14735    368.881        0.3629         2.269      19
   4  -298.14893    368.881        0.3591         2.268      29
   5  -298.26336    376.306        0.2814         0.941      19
   6  -298.25292    378.896        0.6342         0.407      16
   7  -298.36714    381.871        0.1586         0.152      19
   8  -298.38041    384.419        0.0846        -0.138      15
   9  -298.38338    382.924        0.0117         0.037      15

VASP's OSZICAR for V7Se12, on the final 5×6×4 k-mesh:
       N       E                     dE             d eps       ncg     rms          rms(c)
DAV:   1     0.304540891117E+04    0.30454E+04   -0.74603E+04 31650   0.176E+03
DAV:   2     0.283504241570E+03   -0.27619E+04   -0.26340E+04 48580   0.113E+03
DAV:   3    -0.304026798199E+03   -0.58753E+03   -0.55512E+03 52920   0.619E+02
DAV:   4    -0.376813216185E+03   -0.72786E+02   -0.69393E+02 49640   0.274E+02
DAV:   5    -0.386781501675E+03   -0.99683E+01   -0.95790E+01 52740   0.791E+01
DAV:   6    -0.388199979004E+03   -0.14185E+01   -0.13492E+01 51470   0.214E+01    0.432E+01
DAV:   7    -0.295160564492E+03    0.93039E+02   -0.97319E+01 45950   0.107E+02    0.193E+01
DAV:   8    -0.298620791853E+03   -0.34602E+01   -0.43812E+01 49840   0.536E+01    0.247E+01
DAV:   9    -0.296572946179E+03    0.20478E+01   -0.11668E+01 48930   0.310E+01    0.166E+01
DAV:  10    -0.296696529583E+03   -0.12358E+00   -0.14598E+00 49880   0.110E+01    0.149E+01
DAV:  11    -0.297951621596E+03   -0.12551E+01   -0.31670E+00 49050   0.245E+01    0.974E+00
DAV:  12    -0.298324235781E+03   -0.37261E+00   -0.40227E+00 51400   0.207E+01    0.692E+00
DAV:  13    -0.298311360961E+03    0.12875E-01   -0.68288E-01 50140   0.987E+00    0.478E+00
DAV:  14    -0.298366508938E+03   -0.55148E-01   -0.40963E-01 49530   0.822E+00    0.279E+00
DAV:  15    -0.298363056340E+03    0.34526E-02   -0.15226E-01 52110   0.402E+00    0.138E+00
DAV:  16    -0.298390310645E+03   -0.27254E-01   -0.44234E-02 50850   0.228E+00    0.117E+00
DAV:  17    -0.298394685990E+03   -0.43753E-02   -0.24762E-02 51670   0.203E+00    0.684E-01
DAV:  18    -0.298398348653E+03   -0.36627E-02   -0.11079E-02 49560   0.979E-01    0.434E-01
DAV:  19    -0.298398194326E+03    0.15433E-03   -0.41592E-03 50520   0.904E-01    0.225E-01
DAV:  20    -0.298398766246E+03   -0.57192E-03   -0.10545E-03 49770   0.326E-01    0.162E-01
DAV:  21    -0.298399156180E+03   -0.38993E-03   -0.64373E-04 50440   0.273E-01    0.102E-01
DAV:  22    -0.298399143796E+03    0.12384E-04   -0.27837E-04 48930   0.211E-01    0.499E-02
DAV:  23    -0.298399186170E+03   -0.42374E-04   -0.59811E-05 34690   0.908E-02    0.318E-02
DAV:  24    -0.298399199665E+03   -0.13495E-04   -0.52059E-05 33340   0.589E-02    0.210E-02
DAV:  25    -0.298399204059E+03   -0.43941E-05   -0.13458E-05 25740   0.592E-02
   1 F= -.29839920E+03 E0= -.29838632E+03  d E =-.257714E-01  mag=    11.0090

V4Se7, as DFT relaxed it:
P1; a 6.978, b 8.450, c 9.141, α 63.4, β 68.9, γ 73.9
V 0.629 0.191 0.679
V 0.458 0.599 0.443
V 0.163 0.452 0.874
V 0.913 0.289 0.289
V 0.018 0.917 0.573
V 0.303 0.010 0.186
V 0.779 0.750 0.982
V 0.468 0.601 0.934
Se 0.804 0.444 0.504
Se 0.352 0.727 0.662
Se 0.500 0.285 0.943
Se 0.697 0.049 0.482
Se 0.123 0.760 0.361
Se 0.995 0.180 0.065
Se 0.435 0.917 0.922
Se 0.582 0.483 0.203
Se 0.847 0.626 0.768
Se 0.087 0.577 0.094
Se 0.939 0.025 0.798
Se 0.648 0.860 0.227
Se 0.280 0.335 0.636
Se 0.235 0.156 0.380
V has 6 Se at 2.36–2.68 Å.

The relaxation of V4Se7 on the coarser k-mesh, printed by the script:
step   energy/eV  volume/Å³  force/(eV/Å)  pressure/GPa  cycles
   1  -344.22877    418.353         0.439         2.932      39
   2  -344.36798    426.772        0.4998         1.994      46
   3  -344.60214     438.47        0.4415         0.283      37
   4  -344.65125    445.222        0.5904        -0.434      26
   5   -344.6868    447.798        0.3557        -0.572      25
   6   -344.7205    439.803        0.3313         0.369      22
   7  -344.74166     441.94         0.123         0.131      23
   8  -344.74517    442.654        0.0306         0.024      17
   9  -344.90148    442.654         0.403          0.56      34
  10  -344.93016    451.565        0.5129         -0.53      26
  11  -344.93228    451.565        0.5093        -0.523      31
  12  -344.91367    442.591        0.4319          0.48      22
  13  -344.99755    453.735        0.3227        -0.998      22
  14   -344.9638    445.252        0.7323        -0.032      20
  15  -344.87049    439.316        0.8206         0.943      21
  16  -344.93626    440.126         0.635         0.778      20
  17  -345.06012     444.59        0.1675         0.154      21
  18  -345.06139    445.876        0.1888        -0.046      16
  19  -345.06646    445.489         0.109         0.051      14
  20  -345.06377    445.646        0.1273        -0.021      17
  21  -345.06927    445.435        0.0245         0.031      17

VASP's OSZICAR for V4Se7, on the final 5×5×4 k-mesh:
       N       E                     dE             d eps       ncg     rms          rms(c)
DAV:   1     0.359118410462E+04    0.35912E+04   -0.86534E+04 29760   0.178E+03
DAV:   2     0.356590041868E+03   -0.32346E+04   -0.30898E+04 45860   0.117E+03
DAV:   3    -0.343264207008E+03   -0.69985E+03   -0.66264E+03 50300   0.653E+02
DAV:   4    -0.434409950535E+03   -0.91146E+02   -0.87313E+02 46590   0.302E+02
DAV:   5    -0.446920456941E+03   -0.12511E+02   -0.12102E+02 49910   0.878E+01
DAV:   6    -0.448690395796E+03   -0.17699E+01   -0.16932E+01 49350   0.210E+01    0.467E+01
DAV:   7    -0.341194227742E+03    0.10750E+03   -0.11532E+02 41860   0.109E+02    0.210E+01
DAV:   8    -0.345792600544E+03   -0.45984E+01   -0.57206E+01 47180   0.564E+01    0.272E+01
DAV:   9    -0.342854832613E+03    0.29378E+01   -0.12301E+01 46280   0.336E+01    0.178E+01
DAV:  10    -0.343167639470E+03   -0.31281E+00   -0.18866E+00 46510   0.112E+01    0.164E+01
DAV:  11    -0.344326379295E+03   -0.11587E+01   -0.24568E+00 46330   0.190E+01    0.116E+01
DAV:  12    -0.345366941100E+03   -0.10406E+01   -0.40858E+00 48460   0.224E+01    0.874E+00
DAV:  13    -0.345026825256E+03    0.34012E+00   -0.87141E-01 47590   0.133E+01    0.495E+00
DAV:  14    -0.345005551276E+03    0.21274E-01   -0.50862E-01 46430   0.808E+00    0.303E+00
DAV:  15    -0.345049753198E+03   -0.44202E-01   -0.10149E-01 48060   0.357E+00    0.199E+00
DAV:  16    -0.345081852313E+03   -0.32099E-01   -0.67717E-02 47530   0.323E+00    0.131E+00
DAV:  17    -0.345071319412E+03    0.10533E-01   -0.43396E-02 47390   0.297E+00    0.707E-01
DAV:  18    -0.345076086278E+03   -0.47669E-02   -0.11360E-02 47780   0.849E-01    0.608E-01
DAV:  19    -0.345078667989E+03   -0.25817E-02   -0.52357E-03 47510   0.890E-01    0.404E-01
DAV:  20    -0.345078729541E+03   -0.61551E-04   -0.22476E-03 49830   0.592E-01    0.225E-01
DAV:  21    -0.345079087513E+03   -0.35797E-03   -0.63539E-04 48830   0.259E-01    0.193E-01
DAV:  22    -0.345079680904E+03   -0.59339E-03   -0.12651E-03 46630   0.444E-01    0.148E-01
DAV:  23    -0.345079729726E+03   -0.48822E-04   -0.51404E-04 48570   0.278E-01    0.737E-02
DAV:  24    -0.345079782907E+03   -0.53181E-04   -0.13717E-04 41570   0.105E-01    0.583E-02
DAV:  25    -0.345079817667E+03   -0.34760E-04   -0.10355E-04 38440   0.121E-01    0.420E-02
DAV:  26    -0.345079835239E+03   -0.17572E-04   -0.33854E-05 27160   0.802E-02    0.222E-02
DAV:  27    -0.345079846963E+03   -0.11725E-04   -0.26962E-05 25310   0.596E-02    0.133E-02
DAV:  28    -0.345079848999E+03   -0.20360E-05   -0.26067E-05 26740   0.513E-02
   1 F= -.34507985E+03 E0= -.34506979E+03  d E =-.201123E-01  mag=    12.0258

V3Se5, as DFT relaxed it:
P21/m; a 6.352, b 3.590, c 14.273, α 90.0, β 91.7, γ 90.0
V 2e 0.196 0.750 0.280
V 2e 0.933 0.750 0.907
V 2e 0.293 0.750 0.502
Se 2e 0.925 0.750 0.595
Se 2e 0.427 0.250 0.611
Se 2e 0.118 0.250 0.808
Se 2e 0.254 0.750 0.004
Se 2e 0.386 0.250 0.201
V has 5 or 6 Se at 2.33–2.72 Å (uncounted ones from 2.81).

The relaxation of V3Se5 on the coarser k-mesh, printed by the script:
step   energy/eV  volume/Å³  force/(eV/Å)  pressure/GPa  cycles
   1  -250.68227    297.472        0.8456         5.809       5
   2  -250.95561    303.459        0.4252         4.302      18
   3  -251.23081    315.632        0.6306         1.693      19
   4  -250.55626    315.632        0.5377        -0.558      49
   5   -250.5289    321.986        0.5262        -1.628      31
   6  -250.66964    316.389        0.2607        -0.524      25
   7  -250.59175    310.781        0.5528         1.372      30
   8  -250.68601    317.473        0.1503         0.156      31
   9  -250.69518    316.173         0.068         0.053      19
  10  -250.69662    316.082        0.0151         0.018      20
  11  -251.36328    316.082         0.904         2.195       5
  12  -251.49684    322.429         0.364         0.856      14
  13  -251.52269    327.826        0.1085        -0.366      14
  14  -251.52697    324.059        0.0894         0.267      13
  15     -251.53    325.363        0.0447         0.115      12
  16   -251.5304     325.34        0.0174         0.109      12

VASP's OSZICAR for V3Se5, on the final 9×5×3 k-mesh:
       N       E                     dE             d eps       ncg     rms          rms(c)
DAV:   1     0.263300240682E+04    0.26330E+04   -0.64483E+04 16902   0.182E+03
DAV:   2     0.242874183891E+03   -0.23901E+04   -0.22929E+04 26397   0.120E+03
DAV:   3    -0.256073819906E+03   -0.49895E+03   -0.47570E+03 27729   0.657E+02
DAV:   4    -0.317569546833E+03   -0.61496E+02   -0.58955E+02 26838   0.274E+02
DAV:   5    -0.325407409564E+03   -0.78379E+01   -0.74884E+01 27585   0.717E+01
DAV:   6    -0.326790368457E+03   -0.13830E+01   -0.13092E+01 27459   0.243E+01    0.395E+01
DAV:   7    -0.248293098052E+03    0.78497E+02   -0.91341E+01 24480   0.111E+02    0.161E+01
DAV:   8    -0.249732603519E+03   -0.14395E+01   -0.32438E+01 26757   0.500E+01    0.174E+01
DAV:   9    -0.249653843503E+03    0.78760E-01   -0.45307E+00 26469   0.207E+01    0.144E+01
DAV:  10    -0.249668840662E+03   -0.14997E-01   -0.88671E-01 26280   0.699E+00    0.139E+01
DAV:  11    -0.250257951424E+03   -0.58911E+00   -0.93230E-01 27684   0.783E+00    0.132E+01
DAV:  12    -0.251448465388E+03   -0.11905E+01   -0.19310E+00 26577   0.125E+01    0.127E+01
DAV:  13    -0.251377700927E+03    0.70764E-01   -0.39672E+00 26334   0.286E+01    0.604E+00
DAV:  14    -0.251081252281E+03    0.29645E+00   -0.14160E+00 27738   0.112E+01    0.602E+00
DAV:  15    -0.251447619950E+03   -0.36637E+00   -0.54334E-01 25956   0.979E+00    0.352E+00
DAV:  16    -0.251485974000E+03   -0.38354E-01   -0.37891E-01 26757   0.610E+00    0.345E+00
DAV:  17    -0.251501585758E+03   -0.15612E-01   -0.13219E-01 25821   0.498E+00    0.191E+00
DAV:  18    -0.251511683403E+03   -0.10098E-01   -0.31926E-02 27459   0.180E+00    0.147E+00
DAV:  19    -0.251523564419E+03   -0.11881E-01   -0.10671E-02 27270   0.956E-01    0.111E+00
DAV:  20    -0.251531746800E+03   -0.81824E-02   -0.19921E-02 26514   0.137E+00    0.492E-01
DAV:  21    -0.251533941136E+03   -0.21943E-02   -0.82564E-03 27846   0.986E-01    0.181E-01
DAV:  22    -0.251533996217E+03   -0.55081E-04   -0.16937E-03 26658   0.427E-01    0.114E-01
DAV:  23    -0.251534249626E+03   -0.25341E-03   -0.60767E-04 27468   0.237E-01    0.378E-02
DAV:  24    -0.251534270670E+03   -0.21043E-04   -0.14192E-04 24174   0.990E-02    0.238E-02
DAV:  25    -0.251534272236E+03   -0.15661E-05   -0.29194E-05 14211   0.622E-02
   1 F= -.25153427E+03 E0= -.25153039E+03  d E =-.776124E-02  mag=     9.9989

V2Se3, as DFT relaxed it:
P-1; a 6.875, b 7.225, c 8.609, α 90.6, β 104.4, γ 104.7
V 2i 0.515 0.245 0.032
V 2i 0.801 0.548 0.327
V 2i 0.180 0.891 0.684
V 2i 0.837 0.324 0.822
Se 2i 0.780 0.067 0.021
Se 2i 0.113 0.409 0.364
Se 2i 0.470 0.750 0.680
Se 2i 0.557 0.770 0.282
Se 2i 0.923 0.114 0.629
Se 2i 0.227 0.432 0.975
V has 6 Se at 2.45–2.66 Å.

The relaxation of V2Se3 on the coarser k-mesh, printed by the script:
step   energy/eV  volume/Å³  force/(eV/Å)  pressure/GPa  cycles
   1  -316.37328    405.121        0.1959        -0.992      32
   2  -316.31145    413.259        0.3687        -2.246      15
   3  -316.43997    394.081        0.2722         0.902      16
   4  -316.43215    399.094        0.2944         0.001      17
   5  -316.46909    400.812        0.2224         -0.27      15
   6  -316.46271    400.516        0.3248        -0.086      17
   7  -316.48066    398.833        0.0467         0.085      15
   8  -316.48082    399.191        0.0489         0.056      16
   9  -316.48145     399.33        0.0047          0.03      17

VASP's OSZICAR for V2Se3, on the final 4×4×3 k-mesh:
       N       E                     dE             d eps       ncg     rms          rms(c)
DAV:   1     0.358613667538E+04    0.35861E+04   -0.81746E+04 13859   0.188E+03
DAV:   2     0.407398438832E+03   -0.31787E+04   -0.30424E+04 21040   0.127E+03
DAV:   3    -0.294506458344E+03   -0.70190E+03   -0.66568E+03 23048   0.739E+02
DAV:   4    -0.393429556649E+03   -0.98923E+02   -0.94522E+02 21664   0.346E+02
DAV:   5    -0.407932604917E+03   -0.14503E+02   -0.13943E+02 23336   0.997E+01
DAV:   6    -0.410431539815E+03   -0.24989E+01   -0.23689E+01 23088   0.254E+01    0.436E+01
DAV:   7    -0.311315028591E+03    0.99117E+02   -0.12157E+02 20256   0.111E+02    0.196E+01
DAV:   8    -0.313268241085E+03   -0.19532E+01   -0.56201E+01 21464   0.571E+01    0.220E+01
DAV:   9    -0.312946642076E+03    0.32160E+00   -0.14750E+01 21832   0.308E+01    0.174E+01
DAV:  10    -0.313141281697E+03   -0.19464E+00   -0.26476E+00 21416   0.131E+01    0.156E+01
DAV:  11    -0.314052735325E+03   -0.91145E+00   -0.23377E+00 21504   0.149E+01    0.129E+01
DAV:  12    -0.315474996466E+03   -0.14223E+01   -0.25500E+00 22016   0.122E+01    0.109E+01
DAV:  13    -0.316142578471E+03   -0.66758E+00   -0.11492E+00 21960   0.110E+01    0.755E+00
DAV:  14    -0.316246411839E+03   -0.10383E+00   -0.17802E+00 21048   0.149E+01    0.522E+00
DAV:  15    -0.316365883769E+03   -0.11947E+00   -0.46696E-01 21632   0.755E+00    0.331E+00
DAV:  16    -0.316476589390E+03   -0.11071E+00   -0.20989E-01 21512   0.493E+00    0.206E+00
DAV:  17    -0.316487189437E+03   -0.10600E-01   -0.80142E-02 21984   0.359E+00    0.102E+00
DAV:  18    -0.316495887127E+03   -0.86977E-02   -0.37049E-02 22416   0.174E+00    0.561E-01
DAV:  19    -0.316500071871E+03   -0.41847E-02   -0.14881E-02 22192   0.104E+00    0.380E-01
DAV:  20    -0.316500257355E+03   -0.18548E-03   -0.55968E-03 22392   0.810E-01    0.229E-01
DAV:  21    -0.316501120547E+03   -0.86319E-03   -0.22340E-03 22336   0.414E-01    0.144E-01
DAV:  22    -0.316501462327E+03   -0.34178E-03   -0.10998E-03 22432   0.304E-01    0.714E-02
DAV:  23    -0.316501556142E+03   -0.93816E-04   -0.43421E-04 19472   0.133E-01    0.615E-02
DAV:  24    -0.316501587727E+03   -0.31585E-04   -0.16668E-04 13232   0.111E-01    0.341E-02
DAV:  25    -0.316501598979E+03   -0.11252E-04   -0.92928E-05 13944   0.703E-02    0.169E-02
DAV:  26    -0.316501599852E+03   -0.87312E-06   -0.54034E-05 12760   0.577E-02
   1 F= -.31650160E+03 E0= -.31650146E+03  d E =-.289115E-03  mag=    15.9979

VSe, as DFT relaxed it:
P63/mmc; a 3.781, b 3.781, c 6.151, α 90.0, β 90.0, γ 120.0
V 2a 0.000 0.000 0.500
Se 2c 0.667 0.333 0.750
V has 6 Se at 2.67 Å.

The relaxation of VSe on the coarser k-mesh, printed by the script:
step  energy/eV  volume/Å³  force/(eV/Å)  pressure/GPa  cycles
   1  -63.69971     75.779             0         0.367      22
   2  -63.69664     77.305             0        -1.213      14
   3  -63.70742     76.151             0          0.03      14

VASP's OSZICAR for VSe, on the final 10×10×6 k-mesh:
       N       E                     dE             d eps       ncg     rms          rms(c)
DAV:   1     0.430402024219E+03    0.43040E+03   -0.20758E+04 10112   0.152E+03
DAV:   2    -0.311073162713E+02   -0.46151E+03   -0.43025E+03 11952   0.723E+02
DAV:   3    -0.809998609419E+02   -0.49893E+02   -0.48227E+02 13192   0.230E+02
DAV:   4    -0.828277347786E+02   -0.18279E+01   -0.18027E+01 12144   0.395E+01
DAV:   5    -0.828769614206E+02   -0.49227E-01   -0.48871E-01 11824   0.114E+01
DAV:   6    -0.828803112838E+02   -0.33499E-02   -0.33486E-02 13064   0.218E+00    0.190E+01
DAV:   7    -0.615426660852E+02    0.21338E+02   -0.19935E+01 11280   0.852E+01    0.745E+00
DAV:   8    -0.619365819052E+02   -0.39392E+00   -0.32659E+00 13096   0.298E+01    0.938E+00
DAV:   9    -0.618486387595E+02    0.87943E-01   -0.12934E-01 11536   0.447E+00    0.957E+00
DAV:  10    -0.627809040505E+02   -0.93227E+00   -0.72641E-01 11672   0.615E+00    0.943E+00
DAV:  11    -0.620155230669E+02    0.76538E+00   -0.36574E+00 10952   0.205E+01    0.640E+00
DAV:  12    -0.630751859897E+02   -0.10597E+01   -0.67175E-01 11512   0.990E+00    0.460E+00
DAV:  13    -0.634249205808E+02   -0.34973E+00   -0.16381E+00 10968   0.140E+01    0.218E+00
DAV:  14    -0.636047528478E+02   -0.17983E+00   -0.23319E-01 12528   0.751E+00    0.167E+00
DAV:  15    -0.636977894454E+02   -0.93037E-01   -0.93160E-02 11464   0.308E+00    0.740E-01
DAV:  16    -0.637035454920E+02   -0.57560E-02   -0.83683E-03 13296   0.135E+00    0.462E-01
DAV:  17    -0.637044566030E+02   -0.91111E-03   -0.44103E-03 11648   0.127E+00    0.301E-01
DAV:  18    -0.637052957241E+02   -0.83912E-03   -0.37840E-04 11952   0.295E-01    0.214E-01
DAV:  19    -0.637068508094E+02   -0.15551E-02   -0.12229E-03 10648   0.353E-01    0.766E-02
DAV:  20    -0.637068783066E+02   -0.27497E-04   -0.10809E-04 12528   0.198E-01    0.459E-02
DAV:  21    -0.637068359377E+02    0.42369E-04   -0.28078E-05 11528   0.682E-02    0.288E-02
DAV:  22    -0.637068527525E+02   -0.16815E-04   -0.10503E-05 10864   0.548E-02    0.234E-02
DAV:  23    -0.637068865863E+02   -0.33834E-04   -0.97387E-06  9360   0.331E-02    0.698E-03
DAV:  24    -0.637068902108E+02   -0.36245E-05   -0.19165E-06  5760   0.238E-02    0.318E-03
DAV:  25    -0.637068917968E+02   -0.15860E-05   -0.58318E-07  4744   0.198E-02    0.194E-03
DAV:  26    -0.637068924865E+02   -0.68971E-06   -0.40684E-07  4928   0.159E-02
   1 F= -.63706892E+02 E0= -.63705995E+02  d E =-.179521E-02  mag=     5.9574

N, as DFT relaxed it:
P42/mnm; a 3.963, b 3.963, c 5.140, α 90.0, β 90.0, γ 90.0
N 4f 0.902 0.902 0.000
N–N contacts of 1.10 Å.

The relaxation of N on the coarser k-mesh, printed by the script:
step  energy/eV  volume/Å³  force/(eV/Å)  pressure/GPa  cycles
   1  -36.09055     89.163        0.7985          0.74       8
   2   -36.0929     87.388        0.8177         0.817       9
   3  -36.09998     82.655        0.3877         0.419       8
   4  -36.10111     82.069        0.0048        -0.115       8
   5  -36.10132     81.142        0.0217        -0.126       8
   6  -36.10168     80.093        0.0029        -0.033       7
   7  -36.10164     80.718        0.0047        -0.097       9

VASP's OSZICAR for N, on the final 8×8×7 k-mesh:
       N       E                     dE             d eps       ncg     rms          rms(c)
DAV:   1    -0.361053631747E+02   -0.36105E+02   -0.62533E-01  2880   0.129E+01    0.654E-01
DAV:   2    -0.361016075622E+02    0.37556E-02   -0.13183E-02  3856   0.107E+00    0.344E-01
DAV:   3    -0.361016013396E+02    0.62225E-05   -0.34395E-03  4232   0.624E-01    0.723E-02
DAV:   4    -0.361016442937E+02   -0.42954E-04   -0.12937E-04  4576   0.113E-01    0.242E-02
DAV:   5    -0.361016557578E+02   -0.11464E-04   -0.96922E-06  3792   0.270E-02    0.373E-03
DAV:   6    -0.361016569799E+02   -0.12221E-05   -0.75123E-07  3240   0.107E-02    0.120E-03
DAV:   7    -0.361016577016E+02   -0.72174E-06   -0.36364E-07  3216   0.700E-03
   1 F= -.36101658E+02 E0= -.36101658E+02  d E =-.258991E-11

The lowest states of the two searches for V5Se8, in the potential:
group    atoms  Å³/atom  meV/atom
P63/mmc     26    18.46       0.0
P63/mmc     26    18.46       0.0
Cmce        26    18.49       5.4
Cmce        26    18.49       5.4
P-1         13    18.74       7.7
P-1         13    18.74       7.7
P-1         13    18.59      12.3
P-1         13    18.59      12.3
P-1         26    18.67      22.5
P-1         26    18.58      22.9
P1          26    18.65      30.2
P1          26    18.65      30.2

The lowest of them:
P63/mmc; a 6.696, b 6.696, c 12.358, α 90.0, β 90.0, γ 120.0
V 6h 0.509 0.491 0.750
V 2b 0.000 0.000 0.750
V 2a 0.000 0.000 0.500
Se 12k 0.169 0.831 0.625
Se 4f 0.667 0.333 0.618
V has 6 Se at 2.45–2.51 Å.

The lowest states of the two searches for V3Se5, in the potential:
group  atoms  Å³/atom  meV/atom
P21/m     16    18.59       0.0
P-1       32    19.06       3.5
P-1       32    18.77       5.0
P-1       32    18.77       5.0
Cm        16    18.83       6.7
Cm        16    18.82       6.7
P1        48    18.85       7.8
P1        48    18.85       7.8
P1        48    18.93       8.3
P1        48    18.93       8.3
P-1       32    18.96      10.1
P-1       32    18.96      10.1

The lowest of them:
P21/m; a 6.350, b 3.365, c 13.929, α 90.0, β 91.8, γ 90.0
V 2e 0.214 0.250 0.282
V 2e 0.931 0.250 0.906
V 2e 0.304 0.250 0.502
Se 2e 0.928 0.250 0.595
Se 2e 0.425 0.750 0.619
Se 2e 0.114 0.750 0.804
Se 2e 0.262 0.250 0.999
Se 2e 0.405 0.750 0.192
V has 6 Se at 2.37–2.75 Å.

The lowest states of the two searches for V4Se7, in the potential:
group  atoms  Å³/atom  meV/atom
P1        22    19.02       0.0
P1        22    19.02       3.6
P1        22    19.06       5.9
Pm        22    18.72      16.5
Pm        22    18.88      16.5
Pm        22    18.98      16.5
Pm        22    18.89      18.2
C2/m      22    19.16      19.5
Cm        44    18.97      21.6
P1        44    19.34      28.8
P1        44    19.07      36.1
P1        22    18.89      39.8

The lowest of them:
P1; a 6.953, b 8.294, c 8.915, α 116.6, β 95.7, γ 108.4
V 0.652 0.147 0.316
V 0.426 0.934 0.547
V 0.165 0.666 0.125
V 0.916 0.415 0.711
V 0.036 0.536 0.430
V 0.287 0.792 0.820
V 0.783 0.278 0.032
V 0.469 0.460 0.058
Se 0.795 0.047 0.493
Se 0.368 0.605 0.338
Se 0.508 0.778 0.058
Se 0.701 0.475 0.518
Se 0.113 0.889 0.648
Se 0.978 0.749 0.935
Se 0.428 0.156 0.076
Se 0.576 0.301 0.788
Se 0.849 0.621 0.235
Se 0.083 0.320 0.904
Se 0.961 0.187 0.207
Se 0.643 0.917 0.778
Se 0.282 0.028 0.358
Se 0.239 0.461 0.621
V has 6 Se at 2.36–2.64 Å.

The lowest states of the two searches for V5Se9, in the potential:
group  atoms  Å³/atom  meV/atom
R3m       14    18.91       0.0
R3m       14    18.93       0.6
R3m       14    18.96       1.4
P3m1      14    18.95       2.1
R3m       14    18.98       2.3
Cm        14    19.00       3.3
Cm        14    19.00       4.2
Cm        14    19.02       4.4
P3m1      14    19.00       5.6
Cm        14    19.04       6.5
Cm        14    19.03       6.5
Cm        28    19.07       6.9

The lowest of them:
Cm; a 5.708, b 3.295, c 28.213, α 90.0, β 93.9, γ 90.0
V 2a 0.263 0.000 0.812
V 2a 0.223 0.000 0.695
V 2a 0.151 0.000 0.474
V 2a 0.910 0.500 0.253
V 2a 0.838 0.500 0.034
Se 2a 0.576 0.000 0.754
Se 2a 0.336 0.500 0.530
Se 2a 0.262 0.500 0.309
Se 2a 0.190 0.500 0.090
Se 2a 0.058 0.000 0.197
Se 2a 0.537 0.000 0.639
Se 2a 0.965 0.500 0.418
Se 2a 0.486 0.500 0.977
Se 2a 0.615 0.000 0.869
V has 6 Se at 2.47–2.52 Å.

The lowest states of the two searches for V7Se12, in the potential:
group  atoms  Å³/atom  meV/atom
P-1       19    18.77       0.0
P-1       19    18.77       0.0
P-31m     19    18.66       1.6
R-3       19    18.66       1.6
C2/m      19    18.80       3.1
C2/m      19    18.80       3.1
P-1       38    18.82       6.5
P-1       38    19.01       8.1
C2/m      19    18.96      10.9
C2/m      19    18.96      10.9
P1        38    18.91      11.7
P1        19    18.88      16.0

The lowest of them:
P-1; a 6.716, b 6.859, c 9.024, α 111.5, β 100.7, γ 104.4
V 2i 0.679 0.004 0.708
V 1a 0.000 0.000 0.000
V 2i 0.824 0.994 0.296
V 1d 0.500 0.000 0.000
V 1g 0.000 0.500 0.500
Se 2i 0.633 0.729 0.807
Se 2i 0.685 0.222 0.519
Se 2i 0.037 0.272 0.873
Se 2i 0.536 0.271 0.873
Se 2i 0.811 0.773 0.480
Se 2i 0.866 0.272 0.188
V has 6 Se at 2.35–2.64 Å.

The lowest states of the two searches for V2Se3, in the potential:
group    atoms  Å³/atom  meV/atom
P-1         20    18.36       0.0
P-1         20    18.36       0.0
P6322       20    18.24       1.4
P6322       20    18.24       1.4
P63/mcm     20    18.23       3.1
P63/mcm     20    18.23       3.1
C2/m        20    18.31       4.9
C2/m        20    18.31       4.9
P21/m       10    18.15       9.3
P21/m       10    18.15       9.3
P-1         20    18.71      17.6
P-1         20    18.43      19.7

The lowest of them:
P-1; a 6.943, b 6.980, c 8.319, α 90.5, β 107.1, γ 106.7
V 2i 0.532 0.235 0.022
V 2i 0.856 0.552 0.350
V 2i 0.175 0.869 0.665
V 2i 0.831 0.835 0.833
Se 2i 0.435 0.977 0.207
Se 2i 0.754 0.318 0.544
Se 2i 0.086 0.637 0.872
Se 2i 0.536 0.509 0.808
Se 2i 0.866 0.846 0.150
Se 2i 0.208 0.176 0.480
V has 6 Se at 2.40–2.65 Å; V–V contacts of 2.88 Å.

The lowest states of the two searches for V3Se4, in the potential:
group  atoms  Å³/atom  meV/atom
C2/m       7    17.80       0.0
C2/m       7    17.81       0.0
P1        21    18.73      31.5
P63/m     14    18.80      35.2
P63/m     14    18.80      35.2
P1        21    18.54      36.5
C2/c      14    18.95      36.8
C2/c      14    18.95      36.8
Cm        21    18.52      37.5
Pm        28    18.16      38.2
P21/m     42    18.71      41.6
C2/m      28    18.21      43.5

The lowest of them:
C2/m; a 13.200, b 3.407, c 6.150, α 90.0, β 115.7, γ 90.0
V 4i 0.256 0.000 0.813
V 2c 0.000 0.000 0.500
Se 4i 0.140 0.500 0.478
Se 4i 0.393 0.500 0.049
V has 6 Se at 2.45–2.68 Å.

The lowest states of the two searches for V4N5, in the potential:
group  atoms  Å³/atom  meV/atom
P-1       27     9.06       0.0
P-1       18     9.11       1.9
P1        27     9.17       7.7
I4/m       9     8.98       8.0
I4/m       9     8.98       8.0
P-1       18     9.22      12.5
P-1       18     9.22      12.5
P-1       18     9.09      14.0
P-1       18     9.09      14.0
Cm        27     9.09      14.5
C2/m       9     9.08      17.4
P-1       18     9.04      20.3

The lowest of them:
P-1; a 6.320, b 6.385, c 6.403, α 90.2, β 95.8, γ 107.7
V 2i 0.323 0.215 0.205
V 2i 0.318 0.987 0.835
V 2i 0.334 0.376 0.653
V 2i 0.679 0.187 0.571
V 2i 0.006 0.400 0.286
V 2i 0.006 0.781 0.104
N 2i 0.006 0.305 0.596
N 1c 0.000 0.500 0.000
N 2i 0.998 0.903 0.810
N 2i 0.333 0.099 0.532
N 2i 0.334 0.502 0.342
N 2i 0.335 0.700 0.721
N 2i 0.664 0.697 0.065
N 2i 0.662 0.094 0.866
V has 6 N at 1.82–2.22 Å; V–V contacts of 2.69–2.88 Å.

The lowest states of the two searches for V2N3, in the potential:
group  atoms  Å³/atom  meV/atom
P1        60    11.06       0.0
P1        60    11.08       4.5
P1        60    11.02       6.5
P1        40    11.49       9.2
P1        40    10.25       9.7
P1        40    10.29      11.5
P-3m1      5     8.44      60.1
P-6m2      5     8.46      65.7
R3m       10     8.47      75.0
C2/m      15    10.66      81.3
R3m        5     8.49      86.9
P3m1      10     8.52     110.1

The lowest of them:
P1; a 4.807, b 4.808, c 33.094, α 87.7, β 89.7, γ 60.2
V 0.683 0.288 0.871
V 0.651 0.371 0.633
V 0.673 0.316 0.792
V 0.662 0.343 0.712
V 0.640 0.399 0.554
V 0.694 0.260 0.951
V 0.632 0.755 0.483
V 0.347 0.924 0.031
V 0.350 0.955 0.871
V 0.317 0.038 0.633
V 0.339 0.982 0.792
V 0.328 0.010 0.712
V 0.307 0.065 0.554
V 0.361 0.927 0.951
V 0.299 0.422 0.483
V 0.014 0.591 0.031
V 0.017 0.621 0.871
V 0.984 0.705 0.633
V 0.006 0.649 0.792
V 0.995 0.677 0.712
V 0.974 0.732 0.554
V 0.028 0.593 0.951
V 0.965 0.089 0.483
V 0.680 0.257 0.031
N 0.667 0.663 0.752
N 0.952 0.945 0.146
N 0.620 0.786 0.389
N 0.215 0.811 0.145
N 0.656 0.691 0.673
N 0.345 0.302 0.831
N 0.370 0.562 0.058
N 0.624 0.775 0.423
N 0.355 0.275 0.911
N 0.645 0.718 0.594
N 0.034 0.912 0.988
N 0.302 0.744 0.517
N 0.000 0.996 0.752
N 0.952 0.427 0.216
N 0.286 0.455 0.389
N 0.703 0.551 0.226
N 0.989 0.024 0.673
N 0.011 0.969 0.831
N 0.037 0.228 0.058
N 0.291 0.442 0.423
N 0.022 0.941 0.911
N 0.312 0.385 0.594
N 0.701 0.579 0.988
N 0.969 0.411 0.517
N 0.334 0.330 0.752
N 0.415 0.173 0.299
N 0.953 0.121 0.389
N 0.677 0.047 0.297
N 0.323 0.357 0.673
N 0.678 0.635 0.831
N 0.703 0.895 0.058
N 0.958 0.109 0.423
N 0.688 0.608 0.911
N 0.979 0.052 0.594
N 0.367 0.246 0.988
N 0.636 0.078 0.517
V has 4 to 6 N at 1.76–2.24 Å (uncounted ones from 2.24); N–N contacts of 1.10–1.11 Å; V–V contacts of 2.60–2.87 Å.
